# A search for the first decomposition for F1-1: KRbV3AgO9

Its self-consistent runs, the preliminary ones and those for corrections included. Energies and band edges depend on the cutoff and k-points, and different programs and functionals share no zero
| Program | Functional | Cutoff (eV) | Cell | Å³/atom | k-points | Energy (eV) | Pressure (GPa) | Largest force (eV/Å) |
| --- | --- | --- | --- | --- | --- | --- | --- | --- |
| VASP | r2scan+rvv10 (spin) | 500 | Rb4V4O12 | 17.173 | 8 | −247.30360 |  | 0.6226 |
| VASP | r2scan+rvv10 | 600 | Rb4V4O12 | 16.701 | 5 | −247.43770 | −0.048 | 0.0117 |
| VASP | r2scan+rvv10 | 600 | Rb4V4O12 | 16.701 | 22 | −247.43784 | −0.063 | 0.0124 |
| VASP | r2scan+rvv10 (spin) | 500 | K2V4Ag2O12 | 14.978 | 9 | −230.82541 |  | 0.5383 |
| VASP | r2scan+rvv10 | 600 | K2V4Ag2O12 | 14.632 | 6 | −231.00874 | −0.023 | 0.0304 |
| VASP | r2scan+rvv10 | 600 | K2V4Ag2O12 | 14.632 | 24 | −231.00837 | −0.032 | 0.0303 |
| VASP | r2scan+rvv10 (spin) | 500 | V2Ag6O8 | 14.434 | 9 | −210.65003 |  | 0.3415 |
| VASP | r2scan+rvv10 | 600 | V2Ag6O8 | 14.088 | 6 | −210.84036 | 0.165 | 0.0288 |
| VASP | r2scan+rvv10 | 600 | V2Ag6O8 | 14.088 | 34 | −210.84067 | 0.189 | 0.0289 |
| VASP | r2scan+rvv10 (spin) | 500 | K4V4O12 | 15.663 | 8 | −216.45927 |  | 0.6091 |
| VASP | r2scan+rvv10 | 600 | K4V4O12 | 15.178 | 6 | −216.59901 | −0.028 | 0.0071 |
| VASP | r2scan+rvv10 | 600 | K4V4O12 | 15.178 | 22 | −216.59818 | −0.029 | 0.0053 |
| VASP | r2scan+rvv10 (spin) | 500 | Rb3V5O14 | 15.825 | 8 | −264.05617 |  | 0.8256 |
| VASP | r2scan+rvv10 | 600 | Rb3V5O14 | 15.190 | 4 | −264.22837 | −0.031 | 0.0129 |
| VASP | r2scan+rvv10 | 600 | Rb3V5O14 | 15.190 | 16 | −264.22981 | −0.004 | 0.0149 |
| VASP | r2scan+rvv10 (spin) | 500 | O10K2V4 | 14.502 | 10 | −179.10755 |  | 0.7297 |
| VASP | r2scan+rvv10 (spin) | 600 | O10K2V4 | 13.547 | 10 | −179.28473 | −0.058 | 0.0193 |
| VASP | r2scan+rvv10 (spin) | 600 | O10K2V4 | 13.420 | 10 | −179.28501 | 0.053 | 0.0105 |
| VASP | r2scan+rvv10 (spin) | 600 | O10K2V4 | 13.420 | 30 | −179.28521 | 0.051 | 0.0096 |
| VASP | r2scan+rvv10 | 500 | O10K2V4 | 13.420 | 16 | −178.77384 |  | 0.4666 |
| VASP | r2scan+rvv10 (spin) | 500 | O10K2V4 | 13.420 | 16 | −179.21648 |  | 0.0161 |
| VASP | r2scan+rvv10 (spin) | 500 | O10K2V4 | 13.420 | 16 | −179.19222 |  | 0.0199 |
| VASP | r2scan+rvv10 (spin) | 500 | O10K2V4 | 13.420 | 16 | −178.82811 |  | 0.4785 |
| VASP | r2scan+rvv10 (spin) | 500 | O10K2V4 | 13.420 | 16 | −178.77384 |  | 0.4670 |
| VASP | r2scan+rvv10 (spin) | 500 | O20K4V8 | 13.420 | 10 | −357.63983 |  | 0.4822 |
| VASP | r2scan+rvv10 (spin) | 500 | O10K2V4 | 13.420 | 16 | −179.21378 |  | 0.0131 |
| VASP | r2scan+rvv10 (spin) | 500 | O20K4V8 | 13.420 | 10 | −358.42762 |  | 0.0137 |
| VASP | r2scan+rvv10 | 600 | O10K2V4 | 13.354 | 10 | −178.84999 | −0.017 | 0.0214 |
| VASP | r2scan+rvv10 | 600 | O10K2V4 | 13.377 | 15 | −178.84481 | 0.019 | 0.0277 |
| VASP | r2scan+rvv10 (spin) | 600 | O20K4V8 | 13.424 | 8 | −358.57130 | 0.063 | 0.0190 |
| VASP | r2scan+rvv10 (spin) | 600 | O10K2V4 | 13.420 | 27 | −179.28526 | 0.043 | 0.0102 |
| VASP | r2scan+rvv10 (spin) | 500 | O10K2V4 | 14.502 | 22 | −179.10735 |  | 0.7319 |
| VASP | r2scan+rvv10 (spin) | 500 | O10K2V4 | 14.502 | 22 | −179.08171 |  | 0.7381 |
| VASP | r2scan+rvv10 (spin) | 500 | O10K2V4 | 14.502 | 22 | −179.08172 |  | 0.7400 |
| VASP | r2scan+rvv10 (spin) | 500 | O20K4V8 | 14.502 | 16 | −358.27368 |  | 0.7446 |
| VASP | r2scan+rvv10 (spin) | 600 | O20K4V8 | 13.485 | 7 | −358.64376 | 0.023 | 0.0315 |
| VASP | r2scan+rvv10 (spin) | 600 | O20K4V8 | 13.429 | 7 | −358.64499 | 0.034 | 0.0125 |
| VASP | r2scan+rvv10 (spin) | 500 | K3V5O14 | 14.844 | 8 | −240.78614 |  | 0.8259 |
| VASP | r2scan+rvv10 | 600 | K3V5O14 | 14.301 | 6 | −240.95703 | −0.049 | 0.0113 |
| VASP | r2scan+rvv10 | 600 | K3V5O14 | 14.301 | 16 | −240.95821 | −0.033 | 0.0113 |
| VASP | r2scan+rvv10 (spin) | 500 | O10Rb2V4 | 14.956 | 10 | −194.38654 |  | 0.8063 |
| VASP | r2scan+rvv10 (spin) | 600 | O10Rb2V4 | 14.989 | 10 | −194.49240 | −0.048 | 0.0134 |
| VASP | r2scan+rvv10 (spin) | 600 | O10Rb2V4 | 14.989 | 30 | −194.49342 | −0.098 | 0.0145 |
| VASP | r2scan+rvv10 | 500 | O10Rb2V4 | 14.989 | 15 | −193.92913 |  | 0.4212 |
| VASP | r2scan+rvv10 (spin) | 500 | O10Rb2V4 | 14.989 | 15 | −194.42995 |  | 0.0321 |
| VASP | r2scan+rvv10 (spin) | 500 | O10Rb2V4 | 14.989 | 15 | −194.40448 |  | 0.0424 |
| VASP | r2scan+rvv10 (spin) | 500 | O10Rb2V4 | 14.989 | 15 | −193.99320 |  | 0.4285 |
| VASP | r2scan+rvv10 (spin) | 500 | O10Rb2V4 | 14.989 | 15 | −193.98185 |  | 0.4504 |
| VASP | r2scan+rvv10 (spin) | 500 | O20Rb4V8 | 14.989 | 10 | −387.96593 |  | 0.4443 |
| VASP | r2scan+rvv10 (spin) | 500 | O20Rb4V8 | 14.989 | 10 | −388.86214 |  | 0.0236 |
| VASP | r2scan+rvv10 (spin) | 600 | O10Rb2V4 | 14.989 | 30 | −194.49326 | −0.093 | 0.0143 |
| VASP | r2scan+rvv10 (spin) | 500 | O10K2V4 | 14.337 | 10 | −179.12313 |  | 0.7482 |
| VASP | r2scan+rvv10 (spin) | 600 | O10K2V4 | 13.490 | 10 | −179.28467 | −0.013 | 0.0142 |
| VASP | r2scan+rvv10 (spin) | 600 | O10K2V4 | 13.467 | 10 | −179.28524 | −0.105 | 0.0101 |
| VASP | r2scan+rvv10 (spin) | 600 | O10K2V4 | 13.467 | 30 | −179.28541 | −0.086 | 0.0103 |
| VASP | r2scan+rvv10 | 500 | O10K2V4 | 13.467 | 16 | −178.77211 |  | 0.4663 |
| VASP | r2scan+rvv10 (spin) | 500 | O10K2V4 | 13.467 | 16 | −179.21566 |  | 0.0205 |
| VASP | r2scan+rvv10 (spin) | 500 | O10K2V4 | 13.467 | 16 | −179.19132 |  | 0.0312 |
| VASP | r2scan+rvv10 (spin) | 500 | O10K2V4 | 13.467 | 16 | −178.82732 |  | 0.4781 |
| VASP | r2scan+rvv10 (spin) | 500 | O10K2V4 | 13.467 | 16 | −178.82160 |  | 0.4819 |
| VASP | r2scan+rvv10 (spin) | 500 | O20K4V8 | 13.467 | 10 | −357.63977 |  | 0.4827 |
| VASP | r2scan+rvv10 (spin) | 500 | O10K2V4 | 13.467 | 16 | −179.21374 |  | 0.0188 |
| VASP | r2scan+rvv10 (spin) | 500 | O20K4V8 | 13.467 | 10 | −358.42755 |  | 0.0247 |
| VASP | r2scan+rvv10 (spin) | 600 | O10K2V4 | 13.467 | 27 | −179.28545 | −0.074 | 0.0104 |
